# Phonons of EuMo2PbO8 in DFT: Sr2Eu2MnMo12Pb7O36

Calculated with VASP (r²SCAN+rVV10) and phonopy.

## The displacements

| Run | Atom | Displacement (Å) | Energy above the undisplaced cell (meV) | Restoring force over displacement (eV/Å²) | Electronic steps |
| --- | --- | --- | --- | --- | --- |
| 1 | O 1 | −0.0156 −0.0052 −0.0114 | 1.33 | 4.209 | 40 |
| 2 | O 1 | −0.0052 0.0156 0.0114 | 4.94 | 22.748 | 5 |
| 3 | O 1 | 0.0156 0.0052 −0.0114 | 4.57 | 20.007 | 5 |
| 4 | O 21 | −0.0156 −0.0052 −0.0114 | 1.86 | 6.791 | 5 |
| 5 | O 21 | −0.0052 0.0156 0.0114 | 1.33 | 4.207 | 5 |
| 6 | O 21 | 0.0156 0.0052 −0.0114 | 5.02 | 22.285 | 5 |
| 7 | Mo 41 | −0.0156 −0.0052 −0.0114 | 11.14 | 53.439 | 5 |
| 8 | Mo 46 | −0.0156 −0.0052 −0.0114 | 10.95 | 52.251 | 5 |
| 9 | Eu 51 | −0.0156 −0.0052 −0.0114 | 1.87 | 6.946 | 5 |
| 10 | Pb 56 | −0.0156 −0.0052 −0.0114 | 1.50 | 5.111 | 40 |
| 11 | O 1 | 0.0156 0.0052 0.0114 | 1.35 | 4.272 | 5 |
| 12 | O 1 | 0.0052 −0.0156 −0.0114 | 4.79 | 21.028 | 5 |
| 13 | O 1 | −0.0156 −0.0052 0.0114 | 4.65 | 21.241 | 5 |
| 14 | O 21 | 0.0156 0.0052 0.0114 | 1.86 | 6.895 | 5 |
| 15 | O 21 | 0.0052 −0.0156 −0.0114 | 1.34 | 4.197 | 5 |
| 16 | O 21 | −0.0156 −0.0052 0.0114 | 5.28 | 24.308 | 5 |
| 17 | Mo 41 | 0.0156 0.0052 0.0114 | 11.03 | 52.596 | 40 |
| 18 | Mo 46 | 0.0156 0.0052 0.0114 | 11.02 | 52.770 | 5 |
| 19 | Eu 51 | 0.0156 0.0052 0.0114 | 1.88 | 6.997 | 5 |
| 20 | Pb 56 | 0.0156 0.0052 0.0114 | 1.50 | 5.102 | 5 |

## The run that the report quotes

```
DAV:  34    -0.111429650065E+04   -0.80734E-07   -0.80999E-07  6720   0.426E-03    0.426E-04
DAV:  35    -0.111429650073E+04   -0.78478E-07   -0.78893E-07  6704   0.402E-03    0.437E-04
DAV:  36    -0.111429650080E+04   -0.76638E-07   -0.77063E-07  6720   0.414E-03    0.452E-04
DAV:  37    -0.111429650088E+04   -0.74826E-07   -0.75154E-07  6712   0.391E-03    0.467E-04
DAV:  38    -0.111429650095E+04   -0.73684E-07   -0.74973E-07  6720   0.403E-03    0.482E-04
DAV:  39    -0.111429650102E+04   -0.71537E-07   -0.72706E-07  6696   0.387E-03    0.518E-04
DAV:  40    -0.111429650109E+04   -0.69136E-07   -0.70784E-07  6696   0.392E-03
   1 F= -.11142965E+04 E0= -.11142965E+04  d E =-.215976E-09  mag=    35.0000
```

```
  FREE ENERGIE OF THE ION-ELECTRON SYSTEM (eV)
  ---------------------------------------------------
  free  energy   TOTEN  =     -1114.29650109 eV

  energy  without entropy=    -1114.29650109  energy(sigma->0) =    -1114.29650109
 POSITION                                       TOTAL-FORCE (eV/Angst)
 -----------------------------------------------------------------------------------
      3.96631      1.93903     -6.88489        -0.003937      0.001813      0.002765
      1.27963      4.62570     -0.99663        -0.002923      0.000509      0.003748
     -1.40705      1.93903     -6.88489         0.006019      0.008041     -0.007483
     -4.09373      4.62570     -0.99663        -0.009884      0.004013     -0.006659
     -9.46708      4.62570     -0.99663         0.017296     -0.034645     -0.035626
      4.09373      6.12101     -0.99663         0.018597     -0.003681      0.016170
     -6.65299      6.12101     -0.99663        -0.003325     -0.000137     -0.003005
     -1.27963      6.12101     -0.99663        -0.000814      0.001208      0.003636
     -1.27963      0.74765     -0.99663         0.013861     -0.008347      0.005654
      1.40705      3.43433     -6.88489        -0.006918      0.003688     -0.002318
      3.43433      3.96631     -4.89163        -0.006046     -0.010794     -0.006459
      0.74765      6.65299      0.99663        -0.004545     -0.002085      0.002036
     -1.93903      3.96631     -4.89163         0.003209      0.005823     -0.006228
     -4.62570      6.65299      0.99663        -0.023523      0.002933     -0.031997
     -7.31238     -1.40705     -4.89163        -0.001100     -0.002544     -0.001702
     -0.74765      4.09373      0.99663         0.010870      0.008294      0.006661
     -3.43433      6.78040     -4.89163         0.004409      0.003669     -0.002809
      1.93903      6.78040     -4.89163        -0.017338     -0.002839     -0.010360
      1.93903      1.40705     -4.89163        -0.000192     -0.000619      0.000368
     -3.43433      1.40705     -4.89163         0.001891      0.004427     -0.003740
      6.18914      3.95485     -3.89631         0.002077     -0.008012      0.003482
     -4.55757      3.95485     -3.89631         0.000442     -0.001203      0.000814
      0.81579      3.95485     -3.89631        -0.001796      0.003878     -0.006646
     -1.87089      6.64153      1.99195         0.107395      0.093427     -0.013005
     -4.55757     -1.41851     -3.89631        -0.003482     -0.000415      0.001491
     -3.50247      4.10518      1.99195         0.247932      0.308638      0.259101
      1.87089      9.47854      1.99195        -0.001033     -0.000651      0.000264
     -0.81579      6.79186     -3.89631        -0.001476     -0.005406     -0.006341
     -0.81579      1.41851     -3.89631        -0.000470     -0.002656     -0.001930
     -6.18914      1.41851     -3.89631        -0.002650     -0.001755      0.000338
      4.10518      8.87582     -1.99195         0.092625     -0.006222      0.012977
     -3.95485      0.81579     -7.88022         0.001905     -0.001696      0.001121
      1.41851      0.81579     -7.88022        -0.005005      0.002846      0.001312
     -1.26817      3.50247     -1.99195         0.004836      0.001102     -0.005623
     -6.64153      3.50247     -1.99195        -0.013123      0.000853      0.003109
      1.26817      7.24425     -1.99195        -0.006046      0.002356     -0.000620
      1.26817      1.87089     -1.99195         0.002591     -0.003567      0.001765
     -4.10518      7.24425     -1.99195         0.002401      0.001923      0.000924
     -4.10518      1.87089     -1.99195        -0.007762      0.001024     -0.006760
     -1.41851      4.55757     -7.88022         0.344684     -0.170727      0.258867
     -2.67108      5.37855      2.95552        -0.866773     -0.255789     -0.543514
     -2.68668      0.00000     -8.83239        -0.000721      0.005516     -0.001860
      0.00000      8.06003     -2.94413         0.012037      0.000461      0.001391
      0.00000      2.68668     -2.94413        -0.004220      0.003641      0.003451
     -5.37336      2.68668     -2.94413         0.013839     -0.002780      0.000275
      2.68668      2.68668     -5.88826         0.010724      0.003442      0.005285
     -0.00000      5.37336      0.00000         0.007927     -0.007009     -0.009366
     -2.68668      2.68668     -5.88826        -0.028449     -0.018333      0.015789
     -5.37336      5.37336     -0.00000         0.046520      0.003962      0.044572
      0.00000      0.00000      0.00000        -0.040542      0.019641      0.018894
      2.68668      5.37336     -2.94413         0.035191      0.031545     -0.012845
      0.00000      8.06003      2.94413         0.019391      0.022126     -0.002216
     -2.68668      5.37336     -2.94413        -0.001618     -0.000783      0.003497
     -2.68668      0.00000     -2.94413         0.006252     -0.012736     -0.000395
      0.00000      2.68668     -8.83239         0.014721     -0.027598     -0.014169
      2.68668      8.06003     -0.00000         0.004317      0.002870     -0.010425
     -5.37336      0.00000     -5.88826         0.002759      0.000143     -0.001632
      0.00000      0.00000     -5.88826        -0.009864     -0.000314     -0.007934
     -2.68668      2.68668     -0.00000        -0.016083      0.030989      0.041246
     -0.00000      5.37336     -5.88826         0.034941      0.008544      0.042663
 -----------------------------------------------------------------------------------
    total drift:                               -0.000426     -0.000328     -0.000089
```

## Frequencies at the wave vectors that the supercell holds, in THz

(0.200, −0.400, −0.200): 1.66 1.87 2.00 2.40 2.42 2.84 2.93 3.45 3.56 3.82 4.00 4.26 4.79 5.17 5.50 6.24 6.32 6.56 8.81 9.03 9.14 9.82 10.30 10.67 10.68 10.95 11.20 11.40 22.63 22.73 22.86 23.10 23.17 23.50 23.90 25.43
